# More states and competing phases in DFT: Sr2SnB12O21

DFT here is VASP in r²SCAN+rVV10.

B2O3, as DFT relaxed it:
Cmc21; a 7.787, b 4.596, c 4.124, α 90.0, β 90.0, γ 90.0
B 8b 0.664 0.339 0.432
O 4a 0.000 0.750 0.502
O 8b 0.293 0.631 0.580
B has 4 O at 1.38–1.51 Å.

The relaxation of B2O3 on the coarser k-mesh, printed by the script:
step  energy/eV  volume/Å³  force/(eV/Å)  pressure/GPa  cycles
   1  -89.48263      74.31        0.0625        -0.774       8
   2  -89.48444     73.675        0.0292        -0.031       9
   3  -89.48498     73.806        0.0028         0.015       9

VASP's OSZICAR for B2O3, on the final 6×6×6 k-mesh:
       N       E                     dE             d eps       ncg     rms          rms(c)
DAV:   1    -0.894939209269E+02   -0.89494E+02   -0.18401E+00  5272   0.190E+01    0.110E+00
DAV:   2    -0.894844545687E+02    0.94664E-02   -0.88854E-02  6264   0.454E+00    0.586E-01
DAV:   3    -0.894848408210E+02   -0.38625E-03   -0.20104E-02  6680   0.136E+00    0.250E-01
DAV:   4    -0.894852429995E+02   -0.40218E-03   -0.37626E-03  6752   0.135E+00    0.137E-01
DAV:   5    -0.894849181145E+02    0.32489E-03   -0.10006E-03  6608   0.659E-01    0.170E-02
DAV:   6    -0.894849621274E+02   -0.44013E-04   -0.33806E-04  6504   0.132E-01    0.256E-02
DAV:   7    -0.894849565060E+02    0.56214E-05   -0.17008E-05  6088   0.830E-02    0.844E-03
DAV:   8    -0.894849565927E+02   -0.86690E-07   -0.44183E-06  3600   0.267E-02
   1 F= -.89484957E+02 E0= -.89484957E+02  d E =-.510756E-11

Sn, as DFT relaxed it:
Fd-3m (origin choice 1); a 6.544, b 6.544, c 6.544, α 90.0, β 90.0, γ 90.0
Sn 8a 0.500 0.000 0.500
Sn has 4 neighbours at 2.83 Å.

The relaxation of Sn on the coarser k-mesh, printed by the script:
step  energy/eV  volume/Å³  force/(eV/Å)  pressure/GPa  cycles
   1  -48.57804     71.139             0        -0.653      14
   2  -48.58011     69.725             0         0.218      12
   3  -48.58028     70.062             0         0.001      14

VASP's OSZICAR for Sn, on the final 9×9×9 k-mesh:
       N       E                     dE             d eps       ncg     rms          rms(c)
DAV:   1    -0.485970211309E+02   -0.48597E+02   -0.60300E-01  2976   0.164E+01    0.584E-01
DAV:   2    -0.486042667015E+02   -0.72456E-02   -0.38818E-02  3168   0.290E+00    0.401E-01
DAV:   3    -0.486097991944E+02   -0.55325E-02   -0.14732E-02  2928   0.149E+00    0.181E-01
DAV:   4    -0.486102419748E+02   -0.44278E-03   -0.28128E-03  2960   0.611E-01    0.309E-02
DAV:   5    -0.486102638589E+02   -0.21884E-04   -0.28417E-04  3456   0.176E-01    0.381E-02
DAV:   6    -0.486102612243E+02    0.26347E-05   -0.11529E-06  2976   0.160E-02    0.360E-02
DAV:   7    -0.486102214451E+02    0.39779E-04   -0.11955E-05  2944   0.109E-01    0.552E-03
DAV:   8    -0.486102307723E+02   -0.93271E-05   -0.28092E-06  3120   0.653E-02    0.463E-03
DAV:   9    -0.486102284983E+02    0.22740E-05   -0.89967E-08  2064   0.985E-03    0.262E-03
DAV:  10    -0.486102291513E+02   -0.65309E-06   -0.61872E-08  1952   0.870E-03    0.159E-03
DAV:  11    -0.486102281205E+02    0.10309E-05   -0.21616E-08  1872   0.567E-03    0.164E-04
DAV:  12    -0.486102280431E+02    0.77403E-07   -0.12753E-08  1824   0.137E-03
   1 F= -.48610228E+02 E0= -.48609965E+02  d E =-.526826E-03
